# A shear to the peak of the stress for S515-a: Zn3Ga8Co

Its self-consistent runs, the preliminary ones and those for corrections included. Energies and band edges depend on the cutoff and k-points, and different programs and functionals share no zero
| Program | Functional | Cutoff (eV) | Cell | Å³/atom | k-points | Energy (eV) | Pressure (GPa) | Largest force (eV/Å) |
| --- | --- | --- | --- | --- | --- | --- | --- | --- |
| Our DFT code | r2scan+rvv10 | 500 | Co2Zn6Ga16 | 16.538 | 18 | −90835.30742 | 0.008 | 0.0018 |
| Our DFT code | r2scan+rvv10 | 500 | Co2Zn6Ga16 | 16.538 | 30 | −90835.28711 | 0.028 | 0.0129 |
| Our DFT code | r2scan+rvv10 | 500 | Co2Zn6Ga16 | 16.538 | 57 | −90835.28477 | 0.039 | 0.0010 |
| Our DFT code | r2scan+rvv10 | 500 | Co2Zn6Ga16 | 16.703 | 57 | −90835.26989 | −0.815 | 0.0018 |
| Our DFT code | r2scan+rvv10 | 500 | Co2Zn6Ga16 | 16.703 | 57 | −90835.26982 | −0.817 | 0.0001 |
| Our DFT code | r2scan+rvv10 | 500 | Co2Zn6Ga16 | 16.703 | 57 | −90835.27709 | −0.719 | 0.0015 |
| Our DFT code | r2scan+rvv10 | 500 | Co2Zn6Ga16 | 16.549 | 57 | −90835.28533 | 0.001 | 0.0007 |
| Our DFT code | r2scan+rvv10 | 500 | Co2Zn6Ga16 | 16.583 | 57 | −90835.14459 | −0.104 | 0.0020 |
| Our DFT code | r2scan+rvv10 | 500 | Co2Zn6Ga16 | 16.545 | 57 | −90835.14974 | −0.022 | 0.0012 |
| Our DFT code | r2scan+rvv10 | 500 | Co2Zn6Ga16 | 16.539 | 57 | −90835.14969 | 0.002 | 0.0013 |
| Our DFT code | r2scan+rvv10 | 500 | Co2Zn6Ga16 | 16.525 | 57 | −90834.75645 | −0.086 | 0.0013 |
| Our DFT code | r2scan+rvv10 | 500 | Co2Zn6Ga16 | 16.524 | 57 | −90834.75138 | −0.008 | 0.0007 |
| Our DFT code | r2scan+rvv10 | 500 | Co2Zn6Ga16 | 16.517 | 57 | −90834.75453 | −0.004 | 0.0027 |
| Our DFT code | r2scan+rvv10 | 500 | Co2Zn6Ga16 | 16.494 | 57 | −90834.20105 | −0.113 | 0.0019 |
| Our DFT code | r2scan+rvv10 | 500 | Co2Zn6Ga16 | 16.477 | 57 | −90834.19759 | −0.009 | 0.0080 |
| Our DFT code | r2scan+rvv10 | 500 | Co2Zn6Ga16 | 16.435 | 57 | −90833.54135 | −0.157 | 0.0055 |
| Our DFT code | r2scan+rvv10 | 500 | Co2Zn6Ga16 | 16.406 | 57 | −90833.55405 | 0.125 | 0.0065 |
| Our DFT code | r2scan+rvv10 | 500 | Co2Zn6Ga16 | 16.420 | 57 | −90833.55545 | 0.005 | 0.0093 |
| Our DFT code | r2scan+rvv10 | 500 | Co2Zn6Ga16 | 16.362 | 57 | −90832.86904 | 0.233 | 0.0028 |
| Our DFT code | r2scan+rvv10 | 500 | Co2Zn6Ga16 | 16.381 | 57 | −90832.92831 | −0.141 | 0.0099 |
| Our DFT code | r2scan+rvv10 | 500 | Co2Zn6Ga16 | 16.346 | 57 | −90832.93905 | −0.017 | 0.0066 |
| Our DFT code | r2scan+rvv10 | 500 | Co2Zn6Ga16 | 16.345 | 57 | −90832.93648 | −0.001 | 0.0072 |
| Our DFT code | r2scan+rvv10 | 500 | Co2Zn6Ga16 | 16.449 | 57 | −90833.88557 | −0.022 | 0.0017 |
| Our DFT code | r2scan+rvv10 | 500 | Co2Zn6Ga16 | 16.446 | 57 | −90833.88391 | 0.010 | 0.0049 |
| Our DFT code | r2scan+rvv10 | 500 | Co2Zn6Ga16 | 16.383 | 57 | −90833.23234 | 0.001 | 0.0014 |
| Our DFT code | r2scan+rvv10 | 500 | Co2Zn6Ga16 | 16.385 | 57 | −90833.22913 | 0.006 | 0.0053 |
| Our DFT code | r2scan+rvv10 | 500 | Co2Zn6Ga16 | 16.433 | 57 | −90833.72246 | −0.020 | 0.0090 |
| Our DFT code | r2scan+rvv10 | 500 | Co2Zn6Ga16 | 16.403 | 57 | −90833.39059 | −0.005 | 0.0054 |
